# Powder patterns and thermal motion: Na4Tl2Zn12Ag3Hg3Au36, polymorph S1779

DFT here is VASP in r²SCAN+rVV10.

The nominal charges in Na4Tl2Zn12Ag3Hg3Au36 are Na +1, Tl +1, Zn +2, Ag +1, Hg +1 and Au -1.

Conventional cell of polymorph S1779 at 300 K, from DFT's static cell and the learned potential's expansion by zero-point and thermal motion together
| Space group | a (Å) | b | c | α (°) | β | γ |
| --- | --- | --- | --- | --- | --- | --- |
| P1 | 9.404 | 10.790 | 11.846 | 66.2 | 72.8 | 75.6 |

Its highest X-ray peaks from 2θ = 3.1° to 70°, simulated for a wavelength of 1.5406 Å and lines 0.12° wide, each given by the reflection that adds the most at its top, and how far the learned potential's own cell would shift that
| h k l | d (Å) | 2θ (°) | Peak's height (highest = 100) | Shift in 2θ (°) |
| --- | --- | --- | --- | --- |
| 3 −2 0 | 2.380 | 37.77 | 93 | 0.51 |
| 3 3 0 | 2.373 | 37.88 | 100 | 0.40 |
| 1 −1 4 | 2.367 | 37.99 | 96 | 0.33 |
| 1 4 4 | 2.352 | 38.23 | 82 | 0.05 |
| −2 1 4 | 2.128 | 42.45 | 66 | 0.36 |
| 4 2 4 | 2.084 | 43.38 | 61 | −0.21 |

Mean square displacements in S1779 at 300 K, in the learned potential (Å²)
| Na | Zn | Ag | Au | Hg | Tl |
| --- | --- | --- | --- | --- | --- |
| 0.0112 | 0.0108 | 0.0100 | 0.0105 | 0.0103 | 0.0103 |

Limits and warnings
Texture, absorption, anomalous scattering and diffuse scattering are left out.
Neutrons are strongly absorbed by natural Hg, and that absorption is left out.
In S1779 44% of the rms force at 600 K isn't harmonic, so its values at that temperature and above are rough.
No separate long-range electric term is added to the phonons, so the splitting of longitudinal from transverse optical modes is missing at Γ and rough near it.
